# Searches of neighbouring compositions: Na5Zn3CuSi3Se3Cl18

DFT here is VASP in r²SCAN+rVV10. “The potential” is a learned interatomic potential.

Na3Zn2CuSi2Se2Cl12, as DFT relaxed it:
P1; a 9.572, b 10.815, c 12.631, α 91.6, β 103.7, γ 115.2
Na 0.462 0.866 0.097
Na 0.124 0.552 0.296
Na 0.009 0.549 0.968
Na 0.977 0.374 0.593
Na 0.774 0.150 0.794
Na 0.525 0.963 0.493
Zn 0.686 0.335 0.068
Zn 0.279 0.599 0.820
Zn 0.211 0.824 0.589
Zn 0.829 0.138 0.301
Si 0.690 0.745 0.941
Si 0.271 0.149 0.052
Si 0.261 0.237 0.433
Si 0.785 0.677 0.551
Cu 0.415 0.496 0.057
Cu 0.966 0.008 0.523
Se 0.489 0.533 0.888
Se 0.484 0.335 0.151
Se 0.030 0.052 0.354
Se 0.008 0.860 0.646
Cl 0.291 0.596 0.131
Cl 0.697 0.327 0.891
Cl 0.761 0.635 0.389
Cl 0.887 0.552 0.140
Cl 0.059 0.393 0.816
Cl 0.733 0.143 0.111
Cl 0.243 0.767 0.896
Cl 0.744 0.813 0.105
Cl 0.767 0.503 0.622
Cl 0.300 0.404 0.349
Cl 0.062 0.164 0.043
Cl 0.894 0.760 0.906
Cl 0.834 0.106 0.599
Cl 0.209 0.798 0.409
Cl 0.277 0.108 0.895
Cl 0.442 0.015 0.673
Cl 0.609 0.947 0.313
Cl 0.238 0.623 0.633
Cl 0.889 0.352 0.376
Cl 0.288 0.304 0.593
Cl 0.249 0.979 0.130
Cl 0.633 0.885 0.857
Cl 0.590 0.702 0.567
Cl 0.451 0.197 0.429
Na has 5 or 6 Cl at 2.62–2.98 Å; Zn has 4 Se/Cl at 2.22–2.44 Å; Cu has 3 Se/Cl at 2.24–2.39 Å; Si has 4 Se/Cl at 2.03–2.23 Å.

The relaxation of Na3Zn2CuSi2Se2Cl12 on the coarser k-mesh, printed by the script:
step   energy/eV  volume/Å³  force/(eV/Å)  pressure/GPa  cycles
   1  -365.40141   1160.205        0.2984         0.067      12
   2  -365.41399   1137.145        0.3041          0.31      15
   3  -365.45529   1136.973        0.0212         0.075      13

VASP's OSZICAR for Na3Zn2CuSi2Se2Cl12, on the final 3×3×2 k-mesh:
       N       E                     dE             d eps       ncg     rms          rms(c)
DAV:   1    -0.365520140867E+03   -0.36552E+03   -0.80969E+00  5976   0.112E+01    0.498E+00
DAV:   2    -0.365467172122E+03    0.52969E-01   -0.86681E-01  7000   0.109E+01    0.371E+00
DAV:   3    -0.365465162770E+03    0.20094E-02   -0.19714E-01  7320   0.400E+00    0.102E+00
DAV:   4    -0.365465150889E+03    0.11881E-04   -0.53414E-02  7464   0.200E+00    0.438E-01
DAV:   5    -0.365463243931E+03    0.19070E-02   -0.11175E-02  7048   0.810E-01    0.222E-01
DAV:   6    -0.365463060440E+03    0.18349E-03   -0.28473E-03  7488   0.186E-01    0.139E-01
DAV:   7    -0.365462862378E+03    0.19806E-03   -0.83165E-04  6304   0.199E-01    0.723E-02
DAV:   8    -0.365462748539E+03    0.11384E-03   -0.38402E-04  5504   0.128E-01    0.239E-02
DAV:   9    -0.365462751578E+03   -0.30387E-05   -0.51979E-05  3680   0.451E-02
   1 F= -.36546275E+03 E0= -.36546275E+03  d E =-.327455E-28

Na4Zn3CuSi2Se2Cl15, as DFT relaxed it:
P1; a 7.192, b 9.147, c 11.593, α 91.4, β 107.7, γ 98.0
Na 0.547 0.326 0.887
Na 0.022 0.172 0.442
Na 0.561 0.494 0.547
Na 0.029 0.595 0.333
Zn 0.170 0.359 0.132
Zn 0.178 0.497 0.638
Zn 0.019 0.672 0.907
Si 0.858 0.993 0.773
Si 0.725 0.875 0.244
Cu 0.999 0.006 0.091
Se 0.102 0.936 0.929
Se 0.047 0.921 0.287
Cl 0.905 0.217 0.757
Cl 0.100 0.599 0.105
Cl 0.242 0.561 0.838
Cl 0.863 0.222 0.061
Cl 0.247 0.364 0.339
Cl 0.721 0.561 0.796
Cl 0.638 0.683 0.318
Cl 0.329 0.289 0.644
Cl 0.875 0.418 0.498
Cl 0.307 0.684 0.549
Cl 0.578 0.948 0.783
Cl 0.419 0.301 0.079
Cl 0.864 0.890 0.615
Cl 0.609 0.040 0.312
Cl 0.574 0.838 0.063
Na has 4 to 6 Se/Cl at 2.66–3.03 Å; Zn has 4 Se/Cl at 2.18–2.40 Å; Cu has 3 Se/Cl at 2.31–2.36 Å; Si has 4 Se/Cl at 2.03–2.24 Å.

The relaxation of Na4Zn3CuSi2Se2Cl15 on the coarser k-mesh, printed by the script:
step   energy/eV  volume/Å³  force/(eV/Å)  pressure/GPa  cycles
   1  -219.71799    733.712        0.3115         0.022      11
   2  -219.72693     719.13        0.3115         0.263      15
   3  -219.75269    717.674        0.0369          0.09      15

VASP's OSZICAR for Na4Zn3CuSi2Se2Cl15, on the final 4×3×2 k-mesh:
       N       E                     dE             d eps       ncg     rms          rms(c)
DAV:   1    -0.219886430139E+03   -0.21989E+03   -0.56746E+00  5464   0.164E+01    0.462E+00
DAV:   2    -0.219777511639E+03    0.10892E+00   -0.13621E+00  5488   0.187E+01    0.309E+00
DAV:   3    -0.219771485498E+03    0.60261E-02   -0.25306E-01  6392   0.381E+00    0.181E+00
DAV:   4    -0.219772707564E+03   -0.12221E-02   -0.41584E-02  6472   0.224E+00    0.274E-01
DAV:   5    -0.219772143681E+03    0.56388E-03   -0.57320E-03  6352   0.981E-01    0.117E-01
DAV:   6    -0.219771984414E+03    0.15927E-03   -0.76676E-04  6800   0.173E-01    0.845E-02
DAV:   7    -0.219771854212E+03    0.13020E-03   -0.22032E-04  6184   0.104E-01    0.387E-02
DAV:   8    -0.219771789384E+03    0.64828E-04   -0.61875E-05  3776   0.676E-02    0.116E-02
DAV:   9    -0.219771766756E+03    0.22628E-04   -0.13596E-05  3424   0.458E-02    0.453E-03
DAV:  10    -0.219771761783E+03    0.49723E-05   -0.93768E-06  2728   0.267E-02
   1 F= -.21977176E+03 E0= -.21977176E+03  d E =-.116433E-11

Na4Zn2CuSi2Se2Cl13, as DFT relaxed it:
P1; a 6.872, b 7.253, c 12.241, α 92.3, β 98.0, γ 98.2
Na 0.288 0.045 0.020
Na 0.331 0.421 0.399
Na 0.855 0.943 0.353
Na 0.637 0.977 0.631
Zn 0.172 0.266 0.692
Zn 0.338 0.955 0.291
Si 0.179 0.781 0.747
Si 0.684 0.444 0.069
Cu 0.764 0.523 0.644
Se 0.021 0.506 0.784
Se 0.024 0.012 0.798
Cl 0.541 0.122 0.432
Cl 0.670 0.667 0.498
Cl 0.132 0.701 0.320
Cl 0.049 0.234 0.509
Cl 0.231 0.791 0.585
Cl 0.468 0.825 0.836
Cl 0.855 0.679 0.035
Cl 0.769 0.222 0.993
Cl 0.393 0.445 0.006
Cl 0.510 0.304 0.711
Cl 0.541 0.890 0.169
Cl 0.139 0.155 0.213
Cl 0.700 0.413 0.232
Na has 5 or 6 Se/Cl at 2.72–3.20 Å; Zn has 4 Se/Cl at 2.23–2.48 Å; Cu has 3 Se/Cl at 2.18–2.44 Å; Si has 4 Se/Cl at 2.01–2.23 Å.

The relaxation of Na4Zn2CuSi2Se2Cl13 on the coarser k-mesh, printed by the script:
step   energy/eV  volume/Å³  force/(eV/Å)  pressure/GPa  cycles
   1  -195.60496    603.774        0.2678         0.038      12
   2  -195.60848    591.775        0.2678         0.385      14
   3     -195.63    595.958        0.0475         0.074      14
   4   -195.6303    596.856        0.0391         0.038      12

VASP's OSZICAR for Na4Zn2CuSi2Se2Cl13, on the final 4×3×2 k-mesh:
       N       E                     dE             d eps       ncg     rms          rms(c)
DAV:   1    -0.195736148410E+03   -0.19574E+03   -0.39132E+00  4704   0.137E+01    0.340E+00
DAV:   2    -0.195699400412E+03    0.36748E-01   -0.66655E-01  5640   0.132E+01    0.256E+00
DAV:   3    -0.195692245076E+03    0.71553E-02   -0.98354E-02  5536   0.369E+00    0.138E+00
DAV:   4    -0.195690929600E+03    0.13155E-02   -0.56754E-02  5800   0.213E+00    0.409E-01
DAV:   5    -0.195689637431E+03    0.12922E-02   -0.14546E-02  5464   0.811E-01    0.213E-01
DAV:   6    -0.195689122007E+03    0.51542E-03   -0.20695E-03  5752   0.260E-01    0.133E-01
DAV:   7    -0.195688804765E+03    0.31724E-03   -0.65270E-04  5528   0.201E-01    0.481E-02
DAV:   8    -0.195688662314E+03    0.14245E-03   -0.22253E-04  5208   0.138E-01    0.274E-02
DAV:   9    -0.195688638322E+03    0.23992E-04   -0.85361E-05  5016   0.666E-02    0.148E-02
DAV:  10    -0.195688625364E+03    0.12958E-04   -0.58417E-05  4608   0.661E-02    0.103E-02
DAV:  11    -0.195688626965E+03   -0.16008E-05   -0.43292E-05  4000   0.263E-02
   1 F= -.19568863E+03 E0= -.19568863E+03  d E =-.106859E-12

Na2ZnCuSiSeCl7, as DFT relaxed it:
P1; a 3.607, b 6.547, c 13.814, α 85.8, β 90.0, γ 74.1
Na 0.286 0.011 0.346
Na 0.499 0.582 0.198
Zn 0.770 0.046 0.045
Si 0.536 0.517 0.704
Cu 0.075 0.435 0.477
Se 0.972 0.644 0.610
Cl 0.691 0.202 0.463
Cl 0.204 0.178 0.960
Cl 0.712 0.162 0.198
Cl 0.695 0.196 0.726
Cl 0.955 0.671 0.338
Cl 0.469 0.651 0.832
Cl 0.945 0.691 0.060
Na has 5 or 6 Cl at 2.65–2.84 Å; Zn has 4 Cl at 2.23–2.28 Å; Cu has 4 Se/Cl at 2.33–2.35 Å; Si has 4 Se/Cl at 2.02–2.33 Å.

The relaxation of Na2ZnCuSiSeCl7 on the coarser k-mesh, printed by the script:
step   energy/eV  volume/Å³  force/(eV/Å)  pressure/GPa  cycles
   1  -106.61522    316.365        0.3847        -0.047      14
   2  -106.61615    310.073        0.3847         0.282      15
   3  -106.63289    312.251        0.0319         0.111      13
   4  -106.63312    312.298        0.0054         0.235      12
   5  -106.62359    315.535        0.1747        -0.309      13
   6    -106.633    312.988        0.0211         0.018      14
   7  -106.63308    312.828        0.0063         0.094      15

VASP's OSZICAR for Na2ZnCuSiSeCl7, on the final 7×4×2 k-mesh:
       N       E                     dE             d eps       ncg     rms          rms(c)
DAV:   1    -0.107641684945E+03   -0.10764E+03   -0.93156E+00  6408   0.367E+01    0.118E+01
DAV:   2    -0.106651348245E+03    0.99034E+00   -0.74550E+00  5432   0.655E+01    0.627E+00
DAV:   3    -0.106624731606E+03    0.26617E-01   -0.17011E+00  6840   0.997E+00    0.177E+00
DAV:   4    -0.106654992381E+03   -0.30261E-01   -0.36647E-01  6752   0.377E+00    0.203E+00
DAV:   5    -0.106649602845E+03    0.53895E-02   -0.18235E-01  5800   0.402E+00    0.863E-01
DAV:   6    -0.106642042144E+03    0.75607E-02   -0.30264E-02  6448   0.190E+00    0.250E-01
DAV:   7    -0.106641597599E+03    0.44454E-03   -0.38129E-03  6552   0.329E-01    0.128E-01
DAV:   8    -0.106641436037E+03    0.16156E-03   -0.78264E-04  6080   0.137E-01    0.600E-02
DAV:   9    -0.106641334802E+03    0.10123E-03   -0.28566E-04  6848   0.165E-01    0.304E-02
DAV:  10    -0.106641331906E+03    0.28964E-05   -0.88855E-05  6824   0.591E-02    0.286E-02
DAV:  11    -0.106641316275E+03    0.15631E-04   -0.12868E-05  5208   0.445E-02    0.904E-03
DAV:  12    -0.106641311212E+03    0.50636E-05   -0.29567E-05  6152   0.472E-02    0.134E-02
DAV:  13    -0.106641308704E+03    0.25078E-05   -0.14868E-05  4520   0.165E-02
   1 F= -.10664131E+03 E0= -.10664131E+03  d E =-.220406E-21

SiCl4, as DFT relaxed it:
C2/c; a 11.209, b 5.286, c 10.397, α 90.0, β 117.5, γ 90.0
Si 4e 0.000 0.725 0.250
Cl 8f 0.882 0.944 0.303
Cl 8f 0.883 0.495 0.579
Si has 4 Cl at 2.02 Å.

The relaxation of SiCl4 on the coarser k-mesh, printed by the script:
step  energy/eV  volume/Å³  force/(eV/Å)  pressure/GPa  cycles
   1  -77.90845    344.427        0.0188        -0.556       8
   2  -77.93538    337.584        0.0196        -0.538       9
   3  -78.00098    321.209        0.0409        -0.461      10
   4  -78.05788    306.319         0.069        -0.319      10
   5  -78.10686    290.804        0.0832        -0.097       9
   6  -78.13405     273.08        0.0755         0.259      10
   7  -78.13462    273.052        0.0202         0.097      10
   8  -78.13466    273.439        0.0263        -0.014      11
   9  -78.13489    273.161        0.0028         0.073      10

VASP's OSZICAR for SiCl4, on the final 5×4×3 k-mesh:
       N       E                     dE             d eps       ncg     rms          rms(c)
DAV:   1    -0.781464519822E+02   -0.78146E+02   -0.17201E+00  3026   0.783E+00    0.345E+00
DAV:   2    -0.781355117238E+02    0.10940E-01   -0.47013E-02  3372   0.991E-01    0.231E+00
DAV:   3    -0.781351796598E+02    0.33206E-03   -0.21766E-02  3401   0.594E-01    0.138E-01
DAV:   4    -0.781348880619E+02    0.29160E-03   -0.15540E-03  3540   0.199E-01    0.882E-02
DAV:   5    -0.781348881741E+02   -0.11216E-06   -0.23129E-04  3598   0.621E-02    0.533E-02
DAV:   6    -0.781348991376E+02   -0.10964E-04   -0.33751E-05  3540   0.268E-02    0.187E-02
DAV:   7    -0.781349007563E+02   -0.16186E-05   -0.47519E-06  2629   0.126E-02
   1 F= -.78134901E+02 E0= -.78134901E+02  d E =-.110779E-16

The lowest states of the two searches for Na3Zn2CuSi2Se2Cl12, in the potential:
group  atoms  Å³/atom  meV/atom
P1        44    26.37       0.0
P1        22    26.88       0.8
P1        44    26.26       1.6
P1        44    26.76       2.0
P1        44    26.38       2.0
P1        44    26.58       2.5
P1        22    25.64       7.2
P1        44    25.65       7.3
P1        22    25.66       7.4
P1        44    25.90       7.7
P1        44    25.97       8.7
P1        44    26.18       8.9

The lowest of them:
P1; a 9.602, b 10.900, c 12.741, α 91.9, β 103.6, γ 115.1
Na 0.457 0.864 0.101
Na 0.124 0.555 0.295
Na 0.009 0.548 0.969
Na 0.979 0.373 0.591
Na 0.771 0.152 0.792
Na 0.525 0.966 0.492
Zn 0.687 0.333 0.068
Zn 0.279 0.600 0.820
Zn 0.211 0.822 0.591
Zn 0.832 0.141 0.300
Si 0.689 0.745 0.941
Si 0.271 0.149 0.051
Si 0.258 0.237 0.430
Si 0.786 0.675 0.551
Cu 0.417 0.496 0.060
Cu 0.966 0.007 0.524
Se 0.490 0.536 0.890
Se 0.483 0.331 0.150
Se 0.030 0.053 0.356
Se 0.006 0.856 0.646
Cl 0.291 0.597 0.133
Cl 0.696 0.325 0.893
Cl 0.767 0.633 0.391
Cl 0.885 0.549 0.139
Cl 0.057 0.397 0.814
Cl 0.740 0.145 0.112
Cl 0.244 0.766 0.899
Cl 0.745 0.814 0.103
Cl 0.767 0.503 0.621
Cl 0.295 0.398 0.344
Cl 0.066 0.168 0.041
Cl 0.890 0.759 0.906
Cl 0.833 0.107 0.599
Cl 0.210 0.797 0.412
Cl 0.278 0.106 0.897
Cl 0.442 0.011 0.672
Cl 0.609 0.955 0.312
Cl 0.239 0.623 0.635
Cl 0.896 0.354 0.376
Cl 0.287 0.308 0.588
Cl 0.244 0.981 0.128
Cl 0.633 0.884 0.859
Cl 0.591 0.699 0.564
Cl 0.447 0.197 0.429
Na has 5 or 6 Cl at 2.62–3.08 Å; Zn has 4 Se/Cl at 2.23–2.45 Å; Cu has 3 Se/Cl at 2.27–2.43 Å; Si has 4 Se/Cl at 2.02–2.21 Å.

The lowest states of the two searches for Na4Zn2CuSi2Se2Cl13, in the potential:
group  atoms  Å³/atom  meV/atom
P1        24    25.16       0.0
P1        48    25.77       2.4
P1        24    25.93       3.4
P1        24    25.83       4.0
P1        48    25.49       4.2
P1        48    25.98       4.4
P1        24    26.03       8.4
P1        24    25.86       8.5
P1        48    25.95       8.5
P1        48    26.51       9.6
P1        24    26.75      11.9
P1        48    26.47      12.2

The lowest of them:
P1; a 6.947, b 7.246, c 12.278, α 92.5, β 98.6, γ 98.0
Na 0.279 0.047 0.021
Na 0.329 0.424 0.399
Na 0.852 0.941 0.353
Na 0.631 0.976 0.631
Zn 0.174 0.266 0.692
Zn 0.340 0.958 0.291
Si 0.179 0.779 0.748
Si 0.689 0.443 0.067
Cu 0.761 0.520 0.644
Se 0.023 0.506 0.784
Se 0.024 0.011 0.796
Cl 0.546 0.126 0.432
Cl 0.664 0.668 0.497
Cl 0.133 0.708 0.321
Cl 0.056 0.232 0.509
Cl 0.227 0.786 0.588
Cl 0.463 0.824 0.837
Cl 0.851 0.680 0.034
Cl 0.776 0.223 0.992
Cl 0.401 0.441 0.004
Cl 0.510 0.300 0.714
Cl 0.535 0.891 0.168
Cl 0.142 0.160 0.213
Cl 0.708 0.414 0.230
Na has 5 or 6 Se/Cl at 2.73–3.23 Å; Zn has 4 Se/Cl at 2.23–2.48 Å; Cu has 3 Se/Cl at 2.20–2.47 Å; Si has 4 Se/Cl at 2.01–2.22 Å.

The lowest states of the two searches for Na4Zn3CuSi2Se2Cl15, in the potential:
group  atoms  Å³/atom  meV/atom
P1        27    27.18       0.0
P1        54    26.38       0.9
P1        54    26.95       1.7
P1        54    26.90       2.0
P1        54    26.65       2.1
P1        54    26.53       2.3
P1        54    26.23       2.3
P1        54    25.78       2.4
P1        54    26.64       2.5
P1        54    27.00       6.8
P1        54    27.44       6.9
P1        27    26.78       7.4

The lowest of them:
P1; a 7.266, b 9.236, c 11.634, α 83.8, β 71.8, γ 82.6
Na 0.342 0.332 0.107
Na 0.413 0.178 0.561
Na 0.985 0.486 0.451
Na 0.297 0.605 0.663
Zn 0.960 0.361 0.870
Zn 0.458 0.500 0.360
Zn 0.888 0.671 0.094
Si 0.916 0.990 0.228
Si 0.526 0.876 0.757
Cu 0.088 0.000 0.910
Se 0.823 0.933 0.075
Se 0.252 0.923 0.713
Cl 0.850 0.209 0.248
Cl 0.005 0.599 0.895
Cl 0.599 0.560 0.160
Cl 0.189 0.223 0.942
Cl 0.092 0.369 0.662
Cl 0.075 0.559 0.202
Cl 0.678 0.685 0.685
Cl 0.316 0.292 0.354
Cl 0.618 0.425 0.501
Cl 0.238 0.681 0.446
Cl 0.203 0.948 0.214
Cl 0.665 0.295 0.922
Cl 0.761 0.885 0.386
Cl 0.711 0.036 0.688
Cl 0.494 0.842 0.937
Na has 4 to 6 Se/Cl at 2.66–3.07 Å; Zn has 4 Se/Cl at 2.19–2.40 Å; Cu has 3 Se/Cl at 2.35–2.38 Å; Si has 4 Se/Cl at 2.02–2.23 Å.

The lowest states of the two searches for Na4Zn3CuSi3Se3Cl17, in the potential:
group  atoms  Å³/atom  meV/atom
P1        62    26.82       0.0
P1        62    26.35       2.9
P1        62    26.91       3.4
P1        62    26.28       4.6
P1        62    27.24       5.6
P1        62    26.53       5.8
P1        62    26.62       9.9
P1        62    27.31      10.4
P1        62    27.02      10.8
P1        62    27.07      11.1
P1        62    26.41      11.2
P1        62    26.62      11.4

The lowest of them:
P1; a 9.910, b 10.050, c 19.212, α 86.1, β 88.9, γ 60.6
Na 0.651 0.446 0.239
Na 0.081 0.603 0.632
Na 0.307 0.693 0.764
Na 0.923 0.628 0.207
Na 0.368 0.564 0.069
Na 0.673 0.461 0.600
Na 0.878 0.109 0.110
Na 0.143 0.075 0.576
Zn 0.597 0.829 0.703
Zn 0.558 0.095 0.197
Zn 0.240 0.812 0.170
Zn 0.124 0.217 0.222
Zn 0.439 0.278 0.603
Zn 0.891 0.985 0.663
Si 0.369 0.033 0.852
Si 0.663 0.297 0.923
Si 0.971 0.603 0.955
Si 0.721 0.866 0.361
Si 0.419 0.492 0.456
Si 0.021 0.257 0.395
Cu 0.552 0.664 0.880
Cu 0.341 0.127 0.367
Se 0.202 0.027 0.430
Se 0.607 0.844 0.829
Se 0.444 0.520 0.918
Se 0.568 0.108 0.323
Se 0.584 0.262 0.500
Se 0.111 0.370 0.317
Cl 0.204 0.604 0.192
Cl 0.331 0.133 0.149
Cl 0.580 0.301 0.147
Cl 0.794 0.625 0.656
Cl 0.626 0.046 0.667
Cl 0.380 0.847 0.659
Cl 0.005 0.792 0.746
Cl 0.211 0.289 0.619
Cl 0.415 0.474 0.668
Cl 0.906 0.378 0.156
Cl 0.766 0.907 0.148
Cl 0.498 0.705 0.159
Cl 0.465 0.655 0.489
Cl 0.924 0.405 0.475
Cl 0.665 0.718 0.318
Cl 0.753 0.233 0.828
Cl 0.146 0.446 0.019
Cl 0.344 0.037 0.957
Cl 0.191 0.010 0.815
Cl 0.833 0.298 0.982
Cl 0.771 0.678 0.007
Cl 0.708 0.840 0.466
Cl 0.194 0.557 0.478
Cl 0.346 0.235 0.812
Cl 0.628 0.130 0.971
Cl 0.006 0.780 0.928
Cl 0.945 0.795 0.336
Cl 0.416 0.518 0.349
Cl 0.827 0.256 0.354
Cl 0.146 0.894 0.060
Cl 0.999 0.885 0.563
Cl 0.093 0.002 0.241
Cl 0.898 0.203 0.667
Cl 0.966 0.502 0.869
Na has 5 or 6 Se/Cl at 2.63–3.29 Å; Zn has 4 Se/Cl at 2.22–2.45 Å; Cu has 2 or 3 Se at 2.27–2.53 Å; Si has 4 Se/Cl at 2.01–2.25 Å.

The lowest states of the two searches for Na4Zn2CuSi3Se3Cl15, in the potential:
group  atoms  Å³/atom  meV/atom
P1        56    26.92       0.0
P1        56    27.04       0.4
P1        56    27.02       0.6
P1        56    26.85       0.7
P1        56    27.26       2.0
P1        56    27.17       2.4
P1        28    26.96      17.4
P1        28    26.95      17.6
P1        28    26.94      17.6
P1        56    27.02      17.7
P1        56    26.87      19.4
P1        28    27.27      19.9

The lowest of them:
P1; a 6.855, b 9.719, c 22.805, α 83.0, β 88.9, γ 88.8
Na 0.568 0.076 0.072
Na 0.118 0.307 0.087
Na 0.060 0.384 0.914
Na 0.464 0.614 0.175
Na 0.004 0.979 0.215
Na 0.388 0.832 0.940
Na 0.864 0.980 0.625
Na 0.935 0.705 0.069
Zn 0.490 0.488 0.988
Zn 0.940 0.369 0.225
Zn 0.974 0.033 0.979
Zn 0.499 0.950 0.224
Si 0.519 0.588 0.830
Si 0.273 0.751 0.580
Si 0.089 0.349 0.379
Si 0.909 0.093 0.818
Si 0.410 0.218 0.634
Si 0.555 0.898 0.378
Cu 0.080 0.470 0.639
Cu 0.487 0.257 0.289
Se 0.671 0.041 0.301
Se 0.701 0.587 0.908
Se 0.100 0.249 0.615
Se 0.143 0.241 0.299
Se 0.140 0.078 0.885
Se 0.086 0.696 0.658
Cl 0.194 0.946 0.541
Cl 0.179 0.597 0.981
Cl 0.633 0.053 0.850
Cl 0.681 0.950 0.452
Cl 0.372 0.270 0.993
Cl 0.621 0.529 0.074
Cl 0.830 0.214 0.165
Cl 0.262 0.912 0.388
Cl 0.335 0.124 0.165
Cl 0.585 0.181 0.562
Cl 0.899 0.291 0.778
Cl 0.285 0.272 0.441
Cl 0.683 0.629 0.755
Cl 0.658 0.457 0.262
Cl 0.267 0.624 0.515
Cl 0.471 0.047 0.694
Cl 0.713 0.891 0.997
Cl 0.375 0.407 0.825
Cl 0.124 0.556 0.362
Cl 0.199 0.924 0.043
Cl 0.862 0.237 0.007
Cl 0.714 0.851 0.158
Cl 0.816 0.314 0.413
Cl 0.102 0.520 0.156
Cl 0.565 0.760 0.599
Cl 0.304 0.738 0.826
Cl 0.633 0.701 0.368
Cl 0.966 0.962 0.757
Cl 0.273 0.785 0.243
Cl 0.537 0.382 0.665
Na has 5 to 7 Se/Cl at 2.64–3.31 Å; Zn has 4 Se/Cl at 2.25–2.42 Å; Cu has 2 or 3 Se/Cl at 2.29–2.41 Å; Si has 4 Se/Cl at 2.02–2.25 Å.

The lowest states of the two searches for Na2ZnCuSiSeCl7, in the potential:
group  atoms  Å³/atom  meV/atom
P1        13    24.34       0.0
P1        52    25.79       0.1
P1        13    25.76       0.1
P1        13    25.09       1.3
P1        26    25.08       1.5
P1        26    25.54       1.5
P1        26    24.46       1.8
P1        52    25.50       1.9
P1        26    25.56       2.2
P1        52    26.19       2.4
P1        13    25.68       2.8
P1        13    25.69       3.2

The lowest of them:
P1; a 3.603, b 6.623, c 13.796, α 85.9, β 89.9, γ 74.5
Na 0.286 0.009 0.346
Na 0.498 0.579 0.198
Zn 0.770 0.046 0.045
Si 0.537 0.518 0.704
Cu 0.076 0.433 0.475
Se 0.975 0.644 0.612
Cl 0.691 0.199 0.464
Cl 0.206 0.177 0.959
Cl 0.712 0.163 0.198
Cl 0.692 0.203 0.725
Cl 0.952 0.674 0.338
Cl 0.472 0.647 0.833
Cl 0.942 0.695 0.060
Na has 5 or 6 Cl at 2.65–2.85 Å; Zn has 4 Cl at 2.24–2.28 Å; Cu has 4 Se/Cl at 2.35–2.40 Å; Si has 4 Se/Cl at 2.01–2.31 Å.
